# Phonons of S2 in DFT: K3Na7Li8Si6O3F36

Calculated with VASP (r²SCAN+rVV10) and phonopy.

## The displacements

| Run | Atom | Displacement (Å) | Energy above the undisplaced cell (meV) | Restoring force over displacement (eV/Å²) | Electronic steps |
| --- | --- | --- | --- | --- | --- |
| 1 | Li 1 | 0.0200 0.0001 0.0001 | 0.67 | 4.333 | 11 |
| 2 | Li 1 | −0.0010 0.0200 0.0000 | 1.09 | 6.559 | 11 |
| 3 | Li 1 | −0.0026 −0.0095 0.0174 | 1.09 | 5.909 | 11 |
| 4 | Li 2 | 0.0200 0.0001 0.0001 | 1.08 | 4.809 | 11 |
| 5 | Li 2 | −0.0010 0.0200 0.0000 | 1.11 | 5.667 | 11 |
| 6 | Li 2 | −0.0026 −0.0095 0.0174 | 0.82 | 3.085 | 11 |
| 7 | Li 3 | 0.0200 0.0001 0.0001 | 0.86 | 4.018 | 11 |
| 8 | Li 3 | −0.0010 0.0200 0.0000 | 1.08 | 5.848 | 12 |
| 9 | Li 3 | −0.0026 −0.0095 0.0174 | 0.88 | 4.427 | 11 |
| 10 | Li 4 | 0.0200 0.0001 0.0001 | 0.99 | 5.025 | 11 |
| 11 | Li 4 | −0.0010 0.0200 0.0000 | 1.08 | 5.381 | 11 |
| 12 | Li 4 | −0.0026 −0.0095 0.0174 | 1.46 | 7.853 | 12 |
| 13 | Li 5 | 0.0200 0.0001 0.0001 | 1.69 | 7.983 | 11 |
| 14 | Li 5 | −0.0010 0.0200 0.0000 | 1.07 | 6.217 | 11 |
| 15 | Li 5 | −0.0026 −0.0095 0.0174 | 1.20 | 5.127 | 11 |
| 16 | Li 6 | 0.0200 0.0001 0.0001 | 1.65 | 8.505 | 11 |
| 17 | Li 6 | −0.0010 0.0200 0.0000 | 0.85 | 4.738 | 11 |
| 18 | Li 6 | −0.0026 −0.0095 0.0174 | 1.64 | 7.051 | 11 |
| 19 | Li 7 | 0.0200 0.0001 0.0001 | 1.17 | 5.159 | 11 |
| 20 | Li 7 | −0.0010 0.0200 0.0000 | 1.06 | 6.200 | 11 |
| 21 | Li 7 | −0.0026 −0.0095 0.0174 | 1.35 | 6.226 | 11 |
| 22 | Li 8 | 0.0200 0.0001 0.0001 | 0.71 | 3.736 | 11 |
| 23 | Li 8 | −0.0010 0.0200 0.0000 | 0.65 | 3.767 | 11 |
| 24 | Li 8 | −0.0026 −0.0095 0.0174 | 0.47 | 3.355 | 11 |
| 25 | O 9 | 0.0200 0.0001 0.0001 | 6.62 | 34.830 | 11 |
| 26 | O 9 | −0.0010 0.0200 0.0000 | 5.29 | 23.572 | 11 |
| 27 | O 9 | −0.0026 −0.0095 0.0174 | 2.79 | 14.497 | 11 |
| 28 | O 10 | 0.0200 0.0001 0.0001 | 7.46 | 37.156 | 11 |
| 29 | O 10 | −0.0010 0.0200 0.0000 | 3.71 | 18.030 | 11 |
| 30 | O 10 | −0.0026 −0.0095 0.0174 | 4.82 | 24.960 | 11 |
| 31 | O 11 | 0.0200 0.0001 0.0001 | 7.09 | 35.426 | 11 |
| 32 | O 11 | −0.0010 0.0200 0.0000 | 2.44 | 12.740 | 11 |
| 33 | O 11 | −0.0026 −0.0095 0.0174 | 3.08 | 14.754 | 11 |
| 34 | F 12 | 0.0200 0.0001 0.0001 | 2.41 | 11.421 | 11 |
| 35 | F 12 | −0.0010 0.0200 0.0000 | 1.45 | 6.623 | 11 |
| 36 | F 12 | −0.0026 −0.0095 0.0174 | 1.65 | 8.503 | 11 |
| 37 | F 13 | 0.0200 0.0001 0.0001 | 2.89 | 12.063 | 11 |
| 38 | F 13 | −0.0010 0.0200 0.0000 | 2.15 | 12.855 | 11 |
| 39 | F 13 | −0.0026 −0.0095 0.0174 | 1.69 | 7.782 | 11 |
| 40 | F 14 | 0.0200 0.0001 0.0001 | 2.38 | 12.714 | 11 |
| 41 | F 14 | −0.0010 0.0200 0.0000 | 1.92 | 10.702 | 11 |
| 42 | F 14 | −0.0026 −0.0095 0.0174 | 2.32 | 10.850 | 11 |
| 43 | F 15 | 0.0200 0.0001 0.0001 | 3.68 | 17.279 | 11 |
| 44 | F 15 | −0.0010 0.0200 0.0000 | 1.47 | 6.446 | 11 |
| 45 | F 15 | −0.0026 −0.0095 0.0174 | 2.01 | 11.209 | 11 |
| 46 | F 16 | 0.0200 0.0001 0.0001 | 2.76 | 14.966 | 11 |
| 47 | F 16 | −0.0010 0.0200 0.0000 | 1.53 | 7.115 | 11 |
| 48 | F 16 | −0.0026 −0.0095 0.0174 | 1.32 | 7.226 | 11 |
| 49 | F 17 | 0.0200 0.0001 0.0001 | 3.12 | 17.070 | 11 |
| 50 | F 17 | −0.0010 0.0200 0.0000 | 1.53 | 7.907 | 11 |
| 51 | F 17 | −0.0026 −0.0095 0.0174 | 1.23 | 6.196 | 11 |
| 52 | F 18 | 0.0200 0.0001 0.0001 | 1.49 | 8.268 | 11 |
| 53 | F 18 | −0.0010 0.0200 0.0000 | 1.71 | 8.212 | 11 |
| 54 | F 18 | −0.0026 −0.0095 0.0174 | 3.45 | 16.041 | 11 |
| 55 | F 19 | 0.0200 0.0001 0.0001 | 1.65 | 7.928 | 11 |
| 56 | F 19 | −0.0010 0.0200 0.0000 | 3.21 | 15.631 | 11 |
| 57 | F 19 | −0.0026 −0.0095 0.0174 | 1.06 | 5.210 | 11 |
| 58 | F 20 | 0.0200 0.0001 0.0001 | 1.34 | 7.389 | 11 |
| 59 | F 20 | −0.0010 0.0200 0.0000 | 1.39 | 6.521 | 11 |
| 60 | F 20 | −0.0026 −0.0095 0.0174 | 2.51 | 13.238 | 11 |
| 61 | F 21 | 0.0200 0.0001 0.0001 | 1.68 | 7.637 | 11 |
| 62 | F 21 | −0.0010 0.0200 0.0000 | 1.24 | 5.660 | 11 |
| 63 | F 21 | −0.0026 −0.0095 0.0174 | 2.87 | 16.945 | 11 |
| 64 | F 22 | 0.0200 0.0001 0.0001 | 3.03 | 14.455 | 11 |
| 65 | F 22 | −0.0010 0.0200 0.0000 | 1.59 | 8.103 | 11 |
| 66 | F 22 | −0.0026 −0.0095 0.0174 | 1.95 | 9.860 | 11 |
| 67 | F 23 | 0.0200 0.0001 0.0001 | 1.63 | 8.502 | 11 |
| 68 | F 23 | −0.0010 0.0200 0.0000 | 2.93 | 14.251 | 11 |
| 69 | F 23 | −0.0026 −0.0095 0.0174 | 3.47 | 16.574 | 11 |
| 70 | F 24 | 0.0200 0.0001 0.0001 | 2.31 | 10.834 | 11 |
| 71 | F 24 | −0.0010 0.0200 0.0000 | 2.36 | 10.971 | 11 |
| 72 | F 24 | −0.0026 −0.0095 0.0174 | 1.30 | 6.558 | 11 |
| 73 | F 25 | 0.0200 0.0001 0.0001 | 1.13 | 6.204 | 11 |
| 74 | F 25 | −0.0010 0.0200 0.0000 | 3.30 | 17.586 | 11 |
| 75 | F 25 | −0.0026 −0.0095 0.0174 | 1.78 | 8.496 | 11 |
| 76 | F 26 | 0.0200 0.0001 0.0001 | 2.38 | 12.450 | 11 |
| 77 | F 26 | −0.0010 0.0200 0.0000 | 3.00 | 14.321 | 11 |
| 78 | F 26 | −0.0026 −0.0095 0.0174 | 1.44 | 6.716 | 11 |
| 79 | F 27 | 0.0200 0.0001 0.0001 | 2.10 | 10.589 | 11 |
| 80 | F 27 | −0.0010 0.0200 0.0000 | 1.48 | 8.103 | 11 |
| 81 | F 27 | −0.0026 −0.0095 0.0174 | 2.45 | 11.183 | 11 |
| 82 | F 28 | 0.0200 0.0001 0.0001 | 1.76 | 9.033 | 11 |
| 83 | F 28 | −0.0010 0.0200 0.0000 | 3.53 | 15.659 | 11 |
| 84 | F 28 | −0.0026 −0.0095 0.0174 | 2.65 | 14.045 | 11 |
| 85 | F 29 | 0.0200 0.0001 0.0001 | 1.60 | 7.909 | 11 |
| 86 | F 29 | −0.0010 0.0200 0.0000 | 2.32 | 12.456 | 11 |
| 87 | F 29 | −0.0026 −0.0095 0.0174 | 3.57 | 17.353 | 11 |
| 88 | F 30 | 0.0200 0.0001 0.0001 | 1.37 | 6.402 | 11 |
| 89 | F 30 | −0.0010 0.0200 0.0000 | 1.63 | 9.140 | 11 |
| 90 | F 30 | −0.0026 −0.0095 0.0174 | 1.62 | 7.868 | 11 |
| 91 | F 31 | 0.0200 0.0001 0.0001 | 0.74 | 4.516 | 11 |
| 92 | F 31 | −0.0010 0.0200 0.0000 | 1.53 | 7.117 | 11 |
| 93 | F 31 | −0.0026 −0.0095 0.0174 | 1.08 | 5.059 | 11 |
| 94 | F 32 | 0.0200 0.0001 0.0001 | 1.47 | 7.489 | 11 |
| 95 | F 32 | −0.0010 0.0200 0.0000 | 0.78 | 5.554 | 11 |
| 96 | F 32 | −0.0026 −0.0095 0.0174 | 1.21 | 5.248 | 11 |
| 97 | F 33 | 0.0200 0.0001 0.0001 | 1.54 | 7.496 | 11 |
| 98 | F 33 | −0.0010 0.0200 0.0000 | 1.20 | 6.046 | 11 |
| 99 | F 33 | −0.0026 −0.0095 0.0174 | 1.42 | 6.765 | 11 |
| 100 | F 34 | 0.0200 0.0001 0.0001 | 1.25 | 6.536 | 11 |
| 101 | F 34 | −0.0010 0.0200 0.0000 | 0.36 | 2.790 | 11 |
| 102 | F 34 | −0.0026 −0.0095 0.0174 | 1.26 | 6.326 | 11 |
| 103 | F 35 | 0.0200 0.0001 0.0001 | 1.40 | 7.352 | 11 |
| 104 | F 35 | −0.0010 0.0200 0.0000 | 1.43 | 6.188 | 11 |
| 105 | F 35 | −0.0026 −0.0095 0.0174 | 1.12 | 5.483 | 11 |
| 106 | F 36 | 0.0200 0.0001 0.0001 | 2.80 | 12.729 | 11 |
| 107 | F 36 | −0.0010 0.0200 0.0000 | 2.88 | 15.216 | 11 |
| 108 | F 36 | −0.0026 −0.0095 0.0174 | 1.56 | 7.474 | 11 |
| 109 | F 37 | 0.0200 0.0001 0.0001 | 1.95 | 10.602 | 11 |
| 110 | F 37 | −0.0010 0.0200 0.0000 | 2.61 | 15.087 | 12 |
| 111 | F 37 | −0.0026 −0.0095 0.0174 | 1.23 | 5.729 | 11 |
| 112 | F 38 | 0.0200 0.0001 0.0001 | 1.59 | 7.408 | 11 |
| 113 | F 38 | −0.0010 0.0200 0.0000 | 3.12 | 14.907 | 11 |
| 114 | F 38 | −0.0026 −0.0095 0.0174 | 1.18 | 5.880 | 11 |
| 115 | F 39 | 0.0200 0.0001 0.0001 | 1.66 | 9.161 | 11 |
| 116 | F 39 | −0.0010 0.0200 0.0000 | 1.88 | 8.755 | 11 |
| 117 | F 39 | −0.0026 −0.0095 0.0174 | 3.01 | 15.622 | 11 |
| 118 | F 40 | 0.0200 0.0001 0.0001 | 1.35 | 6.592 | 11 |
| 119 | F 40 | −0.0010 0.0200 0.0000 | 3.81 | 19.722 | 11 |
| 120 | F 40 | −0.0026 −0.0095 0.0174 | 3.20 | 15.544 | 11 |
| 121 | F 41 | 0.0200 0.0001 0.0001 | 1.93 | 9.804 | 11 |
| 122 | F 41 | −0.0010 0.0200 0.0000 | 1.35 | 7.332 | 11 |
| 123 | F 41 | −0.0026 −0.0095 0.0174 | 1.59 | 8.196 | 11 |
| 124 | F 42 | 0.0200 0.0001 0.0001 | 1.32 | 6.395 | 11 |
| 125 | F 42 | −0.0010 0.0200 0.0000 | 2.78 | 14.425 | 11 |
| 126 | F 42 | −0.0026 −0.0095 0.0174 | 1.59 | 9.115 | 11 |
| 127 | F 43 | 0.0200 0.0001 0.0001 | 1.61 | 7.202 | 11 |
| 128 | F 43 | −0.0010 0.0200 0.0000 | 1.16 | 6.340 | 11 |
| 129 | F 43 | −0.0026 −0.0095 0.0174 | 3.16 | 14.441 | 11 |
| 130 | F 44 | 0.0200 0.0001 0.0001 | 1.67 | 7.999 | 11 |
| 131 | F 44 | −0.0010 0.0200 0.0000 | 1.49 | 7.754 | 11 |
| 132 | F 44 | −0.0026 −0.0095 0.0174 | 4.62 | 23.905 | 11 |
| 133 | F 45 | 0.0200 0.0001 0.0001 | 1.39 | 6.687 | 11 |
| 134 | F 45 | −0.0010 0.0200 0.0000 | 3.12 | 16.949 | 11 |
| 135 | F 45 | −0.0026 −0.0095 0.0174 | 2.71 | 14.090 | 11 |
| 136 | F 46 | 0.0200 0.0001 0.0001 | 2.58 | 13.492 | 11 |
| 137 | F 46 | −0.0010 0.0200 0.0000 | 1.72 | 7.717 | 11 |
| 138 | F 46 | −0.0026 −0.0095 0.0174 | 1.79 | 8.864 | 11 |
| 139 | F 47 | 0.0200 0.0001 0.0001 | 1.62 | 8.382 | 11 |
| 140 | F 47 | −0.0010 0.0200 0.0000 | 1.23 | 6.811 | 11 |
| 141 | F 47 | −0.0026 −0.0095 0.0174 | 3.70 | 15.810 | 11 |
| 142 | Na 48 | 0.0200 0.0001 0.0001 | 0.80 | 4.428 | 11 |
| 143 | Na 48 | −0.0010 0.0200 0.0000 | 0.67 | 3.035 | 11 |
| 144 | Na 48 | −0.0026 −0.0095 0.0174 | 0.46 | 3.247 | 11 |
| 145 | Na 49 | 0.0200 0.0001 0.0001 | 0.38 | 0.854 | 11 |
| 146 | Na 49 | −0.0010 0.0200 0.0000 | 1.11 | 5.308 | 11 |
| 147 | Na 49 | −0.0026 −0.0095 0.0174 | 1.10 | 6.161 | 11 |
| 148 | Na 50 | 0.0200 0.0001 0.0001 | 0.69 | 2.882 | 11 |
| 149 | Na 50 | −0.0010 0.0200 0.0000 | 0.40 | 2.414 | 11 |
| 150 | Na 50 | −0.0026 −0.0095 0.0174 | 0.88 | 4.133 | 11 |
| 151 | Na 51 | 0.0200 0.0001 0.0001 | 0.36 | 1.851 | 11 |
| 152 | Na 51 | −0.0010 0.0200 0.0000 | 1.13 | 5.206 | 11 |
| 153 | Na 51 | −0.0026 −0.0095 0.0174 | 0.62 | 3.333 | 11 |
| 154 | Na 52 | 0.0200 0.0001 0.0001 | 0.32 | 2.169 | 11 |
| 155 | Na 52 | −0.0010 0.0200 0.0000 | 0.32 | 1.709 | 11 |
| 156 | Na 52 | −0.0026 −0.0095 0.0174 | 1.31 | 5.690 | 11 |
| 157 | Na 53 | 0.0200 0.0001 0.0001 | 0.88 | 4.299 | 11 |
| 158 | Na 53 | −0.0010 0.0200 0.0000 | 1.19 | 5.864 | 11 |
| 159 | Na 53 | −0.0026 −0.0095 0.0174 | 0.55 | 3.224 | 11 |
| 160 | Na 54 | 0.0200 0.0001 0.0001 | 0.52 | 2.265 | 11 |
| 161 | Na 54 | −0.0010 0.0200 0.0000 | 0.47 | 2.385 | 11 |
| 162 | Na 54 | −0.0026 −0.0095 0.0174 | 0.61 | 2.843 | 11 |
| 163 | Si 55 | 0.0200 0.0001 0.0001 | 7.19 | 36.487 | 11 |
| 164 | Si 55 | −0.0010 0.0200 0.0000 | 7.41 | 37.440 | 11 |
| 165 | Si 55 | −0.0026 −0.0095 0.0174 | 7.87 | 39.228 | 11 |
| 166 | Si 56 | 0.0200 0.0001 0.0001 | 8.45 | 41.615 | 11 |
| 167 | Si 56 | −0.0010 0.0200 0.0000 | 7.43 | 36.674 | 11 |
| 168 | Si 56 | −0.0026 −0.0095 0.0174 | 6.98 | 34.844 | 11 |
| 169 | Si 57 | 0.0200 0.0001 0.0001 | 7.55 | 37.413 | 11 |
| 170 | Si 57 | −0.0010 0.0200 0.0000 | 7.75 | 38.479 | 11 |
| 171 | Si 57 | −0.0026 −0.0095 0.0174 | 7.43 | 37.759 | 11 |
| 172 | Si 58 | 0.0200 0.0001 0.0001 | 7.16 | 35.940 | 11 |
| 173 | Si 58 | −0.0010 0.0200 0.0000 | 7.90 | 39.455 | 11 |
| 174 | Si 58 | −0.0026 −0.0095 0.0174 | 7.61 | 38.178 | 11 |
| 175 | Si 59 | 0.0200 0.0001 0.0001 | 7.39 | 36.592 | 11 |
| 176 | Si 59 | −0.0010 0.0200 0.0000 | 7.21 | 36.230 | 11 |
| 177 | Si 59 | −0.0026 −0.0095 0.0174 | 8.03 | 39.555 | 11 |
| 178 | Si 60 | 0.0200 0.0001 0.0001 | 7.73 | 39.315 | 11 |
| 179 | Si 60 | −0.0010 0.0200 0.0000 | 7.49 | 36.564 | 11 |
| 180 | Si 60 | −0.0026 −0.0095 0.0174 | 7.19 | 36.071 | 11 |
| 181 | K 61 | 0.0200 0.0001 0.0001 | 0.62 | 3.165 | 11 |
| 182 | K 61 | −0.0010 0.0200 0.0000 | 0.59 | 2.979 | 11 |
| 183 | K 61 | −0.0026 −0.0095 0.0174 | 0.46 | 2.419 | 11 |
| 184 | K 62 | 0.0200 0.0001 0.0001 | 0.52 | 2.429 | 11 |
| 185 | K 62 | −0.0010 0.0200 0.0000 | 0.59 | 2.732 | 11 |
| 186 | K 62 | −0.0026 −0.0095 0.0174 | 0.44 | 2.293 | 11 |
| 187 | K 63 | 0.0200 0.0001 0.0001 | 1.15 | 5.216 | 11 |
| 188 | K 63 | −0.0010 0.0200 0.0000 | 0.57 | 3.167 | 11 |
| 189 | K 63 | −0.0026 −0.0095 0.0174 | 0.60 | 2.945 | 11 |
| 190 | Li 1 | −0.0200 −0.0001 −0.0001 | 0.62 | 3.436 | 11 |
| 191 | Li 1 | 0.0010 −0.0200 −0.0000 | 1.01 | 4.317 | 11 |
| 192 | Li 1 | 0.0026 0.0095 −0.0174 | 1.25 | 7.349 | 11 |
| 193 | Li 2 | −0.0200 −0.0001 −0.0001 | 1.09 | 6.421 | 11 |
| 194 | Li 2 | 0.0010 −0.0200 −0.0000 | 1.00 | 5.030 | 11 |
| 195 | Li 2 | 0.0026 0.0095 −0.0174 | 0.84 | 4.529 | 11 |
| 196 | Li 3 | −0.0200 −0.0001 −0.0001 | 0.91 | 5.364 | 11 |
| 197 | Li 3 | 0.0010 −0.0200 −0.0000 | 0.65 | 2.834 | 11 |
| 198 | Li 3 | 0.0026 0.0095 −0.0174 | 1.12 | 5.431 | 11 |
| 199 | Li 4 | −0.0200 −0.0001 −0.0001 | 1.12 | 5.884 | 11 |
| 200 | Li 4 | 0.0010 −0.0200 −0.0000 | 1.49 | 7.344 | 11 |
| 201 | Li 4 | 0.0026 0.0095 −0.0174 | 1.57 | 5.964 | 11 |
| 202 | Li 5 | −0.0200 −0.0001 −0.0001 | 1.44 | 7.215 | 11 |
| 203 | Li 5 | 0.0010 −0.0200 −0.0000 | 1.08 | 4.116 | 11 |
| 204 | Li 5 | 0.0026 0.0095 −0.0174 | 1.14 | 6.010 | 11 |
| 205 | Li 6 | −0.0200 −0.0001 −0.0001 | 1.55 | 7.202 | 11 |
| 206 | Li 6 | 0.0010 −0.0200 −0.0000 | 0.60 | 2.871 | 12 |
| 207 | Li 6 | 0.0026 0.0095 −0.0174 | 1.82 | 9.708 | 11 |
| 208 | Li 7 | −0.0200 −0.0001 −0.0001 | 1.11 | 6.409 | 11 |
| 209 | Li 7 | 0.0010 −0.0200 −0.0000 | 0.86 | 4.775 | 11 |
| 210 | Li 7 | 0.0026 0.0095 −0.0174 | 1.34 | 7.804 | 11 |
| 211 | Li 8 | −0.0200 −0.0001 −0.0001 | 0.86 | 4.629 | 11 |
| 212 | Li 8 | 0.0010 −0.0200 −0.0000 | 0.86 | 3.847 | 11 |
| 213 | Li 8 | 0.0026 0.0095 −0.0174 | 0.67 | 4.094 | 12 |
| 214 | O 9 | −0.0200 −0.0001 −0.0001 | 7.53 | 35.947 | 11 |
| 215 | O 9 | 0.0010 −0.0200 −0.0000 | 4.28 | 24.259 | 11 |
| 216 | O 9 | 0.0026 0.0095 −0.0174 | 2.99 | 14.395 | 11 |
| 217 | O 10 | −0.0200 −0.0001 −0.0001 | 7.15 | 35.919 | 11 |
| 218 | O 10 | 0.0010 −0.0200 −0.0000 | 3.53 | 18.181 | 11 |
| 219 | O 10 | 0.0026 0.0095 −0.0174 | 5.06 | 24.488 | 11 |
| 220 | O 11 | −0.0200 −0.0001 −0.0001 | 7.28 | 36.446 | 11 |
| 221 | O 11 | 0.0010 −0.0200 −0.0000 | 2.64 | 12.699 | 11 |
| 222 | O 11 | 0.0026 0.0095 −0.0174 | 2.81 | 14.725 | 11 |
| 223 | F 12 | −0.0200 −0.0001 −0.0001 | 2.29 | 12.117 | 11 |
| 224 | F 12 | 0.0010 −0.0200 −0.0000 | 1.21 | 6.691 | 11 |
| 225 | F 12 | 0.0026 0.0095 −0.0174 | 1.77 | 8.602 | 11 |
| 226 | F 13 | −0.0200 −0.0001 −0.0001 | 2.07 | 12.762 | 11 |
| 227 | F 13 | 0.0010 −0.0200 −0.0000 | 2.89 | 12.344 | 11 |
| 228 | F 13 | 0.0026 0.0095 −0.0174 | 1.46 | 7.986 | 11 |
| 229 | F 14 | −0.0200 −0.0001 −0.0001 | 2.55 | 12.002 | 11 |
| 230 | F 14 | 0.0010 −0.0200 −0.0000 | 2.25 | 10.251 | 11 |
| 231 | F 14 | 0.0026 0.0095 −0.0174 | 2.11 | 11.549 | 11 |
| 232 | F 15 | −0.0200 −0.0001 −0.0001 | 3.58 | 19.024 | 11 |
| 233 | F 15 | 0.0010 −0.0200 −0.0000 | 1.11 | 6.453 | 11 |
| 234 | F 15 | 0.0026 0.0095 −0.0174 | 2.48 | 11.237 | 11 |
| 235 | F 16 | −0.0200 −0.0001 −0.0001 | 2.98 | 13.759 | 11 |
| 236 | F 16 | 0.0010 −0.0200 −0.0000 | 1.32 | 7.313 | 11 |
| 237 | F 16 | 0.0026 0.0095 −0.0174 | 1.52 | 7.092 | 11 |
| 238 | F 17 | −0.0200 −0.0001 −0.0001 | 3.43 | 15.690 | 11 |
| 239 | F 17 | 0.0010 −0.0200 −0.0000 | 1.62 | 7.767 | 11 |
| 240 | F 17 | 0.0026 0.0095 −0.0174 | 1.24 | 6.164 | 11 |
| 241 | F 18 | −0.0200 −0.0001 −0.0001 | 1.78 | 8.134 | 11 |
| 242 | F 18 | 0.0010 −0.0200 −0.0000 | 1.56 | 8.200 | 11 |
| 243 | F 18 | 0.0026 0.0095 −0.0174 | 3.28 | 17.633 | 11 |
| 244 | F 19 | −0.0200 −0.0001 −0.0001 | 1.52 | 7.974 | 11 |
| 245 | F 19 | 0.0010 −0.0200 −0.0000 | 3.27 | 16.755 | 11 |
| 246 | F 19 | 0.0026 0.0095 −0.0174 | 1.02 | 5.216 | 11 |
| 247 | F 20 | −0.0200 −0.0001 −0.0001 | 1.61 | 7.302 | 11 |
| 248 | F 20 | 0.0010 −0.0200 −0.0000 | 1.23 | 6.581 | 11 |
| 249 | F 20 | 0.0026 0.0095 −0.0174 | 2.68 | 12.783 | 11 |
| 250 | F 21 | −0.0200 −0.0001 −0.0001 | 1.40 | 7.798 | 11 |
| 251 | F 21 | 0.0010 −0.0200 −0.0000 | 0.99 | 5.631 | 11 |
| 252 | F 21 | 0.0026 0.0095 −0.0174 | 3.61 | 15.485 | 11 |
| 253 | F 22 | −0.0200 −0.0001 −0.0001 | 2.93 | 15.332 | 11 |
| 254 | F 22 | 0.0010 −0.0200 −0.0000 | 1.62 | 7.949 | 11 |
| 255 | F 22 | 0.0026 0.0095 −0.0174 | 1.95 | 9.650 | 11 |
| 256 | F 23 | −0.0200 −0.0001 −0.0001 | 1.75 | 8.435 | 11 |
| 257 | F 23 | 0.0010 −0.0200 −0.0000 | 2.97 | 15.298 | 11 |
| 258 | F 23 | 0.0026 0.0095 −0.0174 | 2.97 | 15.666 | 11 |
| 259 | F 24 | −0.0200 −0.0001 −0.0001 | 2.14 | 11.387 | 11 |
| 260 | F 24 | 0.0010 −0.0200 −0.0000 | 2.14 | 11.557 | 11 |
| 261 | F 24 | 0.0026 0.0095 −0.0174 | 1.32 | 6.544 | 11 |
| 262 | F 25 | −0.0200 −0.0001 −0.0001 | 1.34 | 6.133 | 11 |
| 263 | F 25 | 0.0010 −0.0200 −0.0000 | 3.44 | 16.165 | 11 |
| 264 | F 25 | 0.0026 0.0095 −0.0174 | 1.57 | 8.302 | 11 |
| 265 | F 26 | −0.0200 −0.0001 −0.0001 | 2.47 | 11.830 | 11 |
| 266 | F 26 | 0.0010 −0.0200 −0.0000 | 2.95 | 15.412 | 11 |
| 267 | F 26 | 0.0026 0.0095 −0.0174 | 1.24 | 6.629 | 11 |
| 268 | F 27 | −0.0200 −0.0001 −0.0001 | 2.07 | 10.260 | 11 |
| 269 | F 27 | 0.0010 −0.0200 −0.0000 | 1.79 | 8.271 | 11 |
| 270 | F 27 | 0.0026 0.0095 −0.0174 | 2.10 | 11.535 | 11 |
| 271 | F 28 | −0.0200 −0.0001 −0.0001 | 1.84 | 8.990 | 11 |
| 272 | F 28 | 0.0010 −0.0200 −0.0000 | 3.00 | 16.993 | 11 |
| 273 | F 28 | 0.0026 0.0095 −0.0174 | 2.80 | 13.254 | 11 |
| 274 | F 29 | −0.0200 −0.0001 −0.0001 | 1.57 | 7.959 | 11 |
| 275 | F 29 | 0.0010 −0.0200 −0.0000 | 2.58 | 12.006 | 11 |
| 276 | F 29 | 0.0026 0.0095 −0.0174 | 3.61 | 18.671 | 11 |
| 277 | F 30 | −0.0200 −0.0001 −0.0001 | 1.17 | 6.462 | 11 |
| 278 | F 30 | 0.0010 −0.0200 −0.0000 | 2.01 | 9.370 | 11 |
| 279 | F 30 | 0.0026 0.0095 −0.0174 | 1.52 | 8.201 | 11 |
| 280 | F 31 | −0.0200 −0.0001 −0.0001 | 1.09 | 4.667 | 11 |
| 281 | F 31 | 0.0010 −0.0200 −0.0000 | 1.30 | 7.085 | 11 |
| 282 | F 31 | 0.0026 0.0095 −0.0174 | 0.90 | 4.944 | 11 |
| 283 | F 32 | −0.0200 −0.0001 −0.0001 | 1.56 | 7.903 | 11 |
| 284 | F 32 | 0.0010 −0.0200 −0.0000 | 1.37 | 5.409 | 11 |
| 285 | F 32 | 0.0026 0.0095 −0.0174 | 0.88 | 5.292 | 11 |
| 286 | F 33 | −0.0200 −0.0001 −0.0001 | 1.43 | 7.570 | 11 |
| 287 | F 33 | 0.0010 −0.0200 −0.0000 | 1.17 | 5.942 | 11 |
| 288 | F 33 | 0.0026 0.0095 −0.0174 | 1.28 | 6.892 | 11 |
| 289 | F 34 | −0.0200 −0.0001 −0.0001 | 1.38 | 6.773 | 11 |
| 290 | F 34 | 0.0010 −0.0200 −0.0000 | 0.74 | 2.796 | 11 |
| 291 | F 34 | 0.0026 0.0095 −0.0174 | 1.24 | 6.355 | 11 |
| 292 | F 35 | −0.0200 −0.0001 −0.0001 | 1.57 | 7.711 | 11 |
| 293 | F 35 | 0.0010 −0.0200 −0.0000 | 1.05 | 6.342 | 11 |
| 294 | F 35 | 0.0026 0.0095 −0.0174 | 1.07 | 5.656 | 11 |
| 295 | F 36 | −0.0200 −0.0001 −0.0001 | 2.34 | 12.998 | 11 |
| 296 | F 36 | 0.0010 −0.0200 −0.0000 | 2.97 | 14.029 | 11 |
| 297 | F 36 | 0.0026 0.0095 −0.0174 | 1.45 | 7.578 | 11 |
| 298 | F 37 | −0.0200 −0.0001 −0.0001 | 2.20 | 10.117 | 11 |
| 299 | F 37 | 0.0010 −0.0200 −0.0000 | 3.27 | 14.349 | 11 |
| 300 | F 37 | 0.0026 0.0095 −0.0174 | 1.06 | 5.740 | 11 |
| 301 | F 38 | −0.0200 −0.0001 −0.0001 | 1.37 | 7.409 | 11 |
| 302 | F 38 | 0.0010 −0.0200 −0.0000 | 3.12 | 16.330 | 11 |
| 303 | F 38 | 0.0026 0.0095 −0.0174 | 1.17 | 5.864 | 11 |
| 304 | F 39 | −0.0200 −0.0001 −0.0001 | 2.01 | 9.254 | 11 |
| 305 | F 39 | 0.0010 −0.0200 −0.0000 | 1.69 | 9.149 | 11 |
| 306 | F 39 | 0.0026 0.0095 −0.0174 | 3.00 | 14.434 | 11 |
| 307 | F 40 | −0.0200 −0.0001 −0.0001 | 1.29 | 6.597 | 11 |
| 308 | F 40 | 0.0010 −0.0200 −0.0000 | 3.78 | 18.228 | 11 |
| 309 | F 40 | 0.0026 0.0095 −0.0174 | 3.22 | 16.612 | 11 |
| 310 | F 41 | −0.0200 −0.0001 −0.0001 | 1.99 | 9.856 | 11 |
| 311 | F 41 | 0.0010 −0.0200 −0.0000 | 1.56 | 7.199 | 11 |
| 312 | F 41 | 0.0026 0.0095 −0.0174 | 1.61 | 7.838 | 11 |
| 313 | F 42 | −0.0200 −0.0001 −0.0001 | 1.23 | 6.398 | 11 |
| 314 | F 42 | 0.0010 −0.0200 −0.0000 | 2.83 | 13.697 | 11 |
| 315 | F 42 | 0.0026 0.0095 −0.0174 | 2.07 | 9.306 | 11 |
| 316 | F 43 | −0.0200 −0.0001 −0.0001 | 1.29 | 7.292 | 11 |
| 317 | F 43 | 0.0010 −0.0200 −0.0000 | 1.37 | 6.362 | 11 |
| 318 | F 43 | 0.0026 0.0095 −0.0174 | 2.71 | 14.979 | 11 |
| 319 | F 44 | −0.0200 −0.0001 −0.0001 | 1.54 | 8.055 | 11 |
| 320 | F 44 | 0.0010 −0.0200 −0.0000 | 1.62 | 7.801 | 11 |
| 321 | F 44 | 0.0026 0.0095 −0.0174 | 4.49 | 21.627 | 11 |
| 322 | F 45 | −0.0200 −0.0001 −0.0001 | 1.30 | 6.747 | 11 |
| 323 | F 45 | 0.0010 −0.0200 −0.0000 | 3.41 | 15.773 | 11 |
| 324 | F 45 | 0.0026 0.0095 −0.0174 | 3.10 | 15.022 | 11 |
| 325 | F 46 | −0.0200 −0.0001 −0.0001 | 2.70 | 12.913 | 11 |
| 326 | F 46 | 0.0010 −0.0200 −0.0000 | 1.40 | 7.864 | 11 |
| 327 | F 46 | 0.0026 0.0095 −0.0174 | 1.82 | 9.168 | 11 |
| 328 | F 47 | −0.0200 −0.0001 −0.0001 | 1.71 | 8.304 | 11 |
| 329 | F 47 | 0.0010 −0.0200 −0.0000 | 1.50 | 6.923 | 11 |
| 330 | F 47 | 0.0026 0.0095 −0.0174 | 2.91 | 17.250 | 11 |
| 331 | Na 48 | −0.0200 −0.0001 −0.0001 | 0.84 | 2.888 | 11 |
| 332 | Na 48 | 0.0010 −0.0200 −0.0000 | 0.63 | 3.718 | 11 |
| 333 | Na 48 | 0.0026 0.0095 −0.0174 | 0.49 | 1.748 | 11 |
| 334 | Na 49 | −0.0200 −0.0001 −0.0001 | 0.27 | 1.670 | 11 |
| 335 | Na 49 | 0.0010 −0.0200 −0.0000 | 1.00 | 5.663 | 11 |
| 336 | Na 49 | 0.0026 0.0095 −0.0174 | 1.31 | 5.491 | 11 |
| 337 | Na 50 | −0.0200 −0.0001 −0.0001 | 0.54 | 3.423 | 11 |
| 338 | Na 50 | 0.0010 −0.0200 −0.0000 | 0.36 | 1.483 | 11 |
| 339 | Na 50 | 0.0026 0.0095 −0.0174 | 0.62 | 3.542 | 11 |
| 340 | Na 51 | −0.0200 −0.0001 −0.0001 | 0.36 | 2.017 | 11 |
| 341 | Na 51 | 0.0010 −0.0200 −0.0000 | 0.90 | 4.788 | 11 |
| 342 | Na 51 | 0.0026 0.0095 −0.0174 | 0.81 | 3.699 | 11 |
| 343 | Na 52 | −0.0200 −0.0001 −0.0001 | 0.39 | 1.481 | 11 |
| 344 | Na 52 | 0.0010 −0.0200 −0.0000 | 0.69 | 3.129 | 11 |
| 345 | Na 52 | 0.0026 0.0095 −0.0174 | 0.99 | 5.163 | 11 |
| 346 | Na 53 | −0.0200 −0.0001 −0.0001 | 0.84 | 4.448 | 11 |
| 347 | Na 53 | 0.0010 −0.0200 −0.0000 | 1.08 | 4.831 | 11 |
| 348 | Na 53 | 0.0026 0.0095 −0.0174 | 1.06 | 4.763 | 11 |
| 349 | Na 54 | −0.0200 −0.0001 −0.0001 | 0.57 | 2.586 | 11 |
| 350 | Na 54 | 0.0010 −0.0200 −0.0000 | 0.58 | 3.007 | 11 |
| 351 | Na 54 | 0.0026 0.0095 −0.0174 | 0.51 | 2.436 | 11 |
| 352 | Si 55 | −0.0200 −0.0001 −0.0001 | 7.36 | 36.245 | 11 |
| 353 | Si 55 | 0.0010 −0.0200 −0.0000 | 7.58 | 37.516 | 11 |
| 354 | Si 55 | 0.0026 0.0095 −0.0174 | 7.74 | 38.826 | 11 |
| 355 | Si 56 | −0.0200 −0.0001 −0.0001 | 8.11 | 41.230 | 11 |
| 356 | Si 56 | 0.0010 −0.0200 −0.0000 | 7.32 | 37.062 | 11 |
| 357 | Si 56 | 0.0026 0.0095 −0.0174 | 6.96 | 34.932 | 11 |
| 358 | Si 57 | −0.0200 −0.0001 −0.0001 | 7.41 | 37.376 | 11 |
| 359 | Si 57 | 0.0010 −0.0200 −0.0000 | 7.66 | 38.569 | 11 |
| 360 | Si 57 | 0.0026 0.0095 −0.0174 | 7.67 | 37.748 | 11 |
| 361 | Si 58 | −0.0200 −0.0001 −0.0001 | 7.22 | 35.941 | 11 |
| 362 | Si 58 | 0.0010 −0.0200 −0.0000 | 7.86 | 39.371 | 11 |
| 363 | Si 58 | 0.0026 0.0095 −0.0174 | 7.65 | 38.154 | 11 |
| 364 | Si 59 | −0.0200 −0.0001 −0.0001 | 7.12 | 35.968 | 11 |
| 365 | Si 59 | 0.0010 −0.0200 −0.0000 | 7.28 | 36.228 | 11 |
| 366 | Si 59 | 0.0026 0.0095 −0.0174 | 7.92 | 40.280 | 11 |
| 367 | Si 60 | −0.0200 −0.0001 −0.0001 | 8.10 | 39.826 | 11 |
| 368 | Si 60 | 0.0010 −0.0200 −0.0000 | 7.12 | 36.501 | 11 |
| 369 | Si 60 | 0.0026 0.0095 −0.0174 | 7.21 | 35.946 | 12 |
| 370 | K 61 | −0.0200 −0.0001 −0.0001 | 0.65 | 3.177 | 11 |
| 371 | K 61 | 0.0010 −0.0200 −0.0000 | 0.59 | 2.956 | 11 |
| 372 | K 61 | 0.0026 0.0095 −0.0174 | 0.52 | 2.496 | 11 |
| 373 | K 62 | −0.0200 −0.0001 −0.0001 | 0.45 | 2.421 | 11 |
| 374 | K 62 | 0.0010 −0.0200 −0.0000 | 0.52 | 2.797 | 11 |
| 375 | K 62 | 0.0026 0.0095 −0.0174 | 0.47 | 2.298 | 11 |
| 376 | K 63 | −0.0200 −0.0001 −0.0001 | 0.95 | 5.283 | 11 |
| 377 | K 63 | 0.0010 −0.0200 −0.0000 | 0.69 | 3.150 | 11 |
| 378 | K 63 | 0.0026 0.0095 −0.0174 | 0.57 | 2.921 | 11 |

## The run that the report quotes

```
DAV:   5    -0.454957973026E+03    0.93070E-03   -0.54612E-03  6568   0.359E-01    0.160E-01
DAV:   6    -0.454957417416E+03    0.55561E-03   -0.90282E-04  6184   0.153E-01    0.112E-01
DAV:   7    -0.454957007090E+03    0.41033E-03   -0.32613E-04  6648   0.122E-01    0.256E-02
DAV:   8    -0.454956797186E+03    0.20990E-03   -0.21537E-04  7208   0.127E-01    0.356E-02
DAV:   9    -0.454956793367E+03    0.38184E-05   -0.26212E-04  6392   0.703E-02    0.161E-02
DAV:  10    -0.454956796813E+03   -0.34461E-05   -0.32341E-05  5144   0.383E-02    0.890E-03
DAV:  11    -0.454956797376E+03   -0.56318E-06   -0.27219E-06  3504   0.145E-02
   1 F= -.45495680E+03 E0= -.45495680E+03  d E =-.136363E-49
```

```
  FREE ENERGIE OF THE ION-ELECTRON SYSTEM (eV)
  ---------------------------------------------------
  free  energy   TOTEN  =      -454.95679738 eV

  energy  without entropy=     -454.95679738  energy(sigma->0) =     -454.95679738
 POSITION                                       TOTAL-FORCE (eV/Angst)
 -----------------------------------------------------------------------------------
      0.34501      7.08806      1.10608         0.003194      0.008026      0.001358
      0.01027      9.66976      0.58750        -0.003063     -0.001483     -0.003588
      5.47059     -0.73925      3.14397        -0.014841     -0.002661      0.006133
      6.14285     -3.55214      8.19389        -0.000445      0.005959      0.006242
      2.66180     -0.80659      1.86512         0.000889      0.017966      0.003532
      1.16564     -3.66780      9.27520         0.009252      0.004535      0.005530
      5.24608      0.45687      0.65486        -0.019232     -0.000134     -0.007319
     -0.40565      5.85236      6.01824         0.000827      0.010162     -0.001627
     -1.43637      0.50806      9.21982         0.022080     -0.027232     -0.000770
      6.17624     -2.06099      4.39438        -0.003170     -0.002666      0.002040
      6.47981      2.85324      4.12074         0.273350      0.097900      0.075913
      1.36353      3.38124      6.54479        -0.013780     -0.006421     -0.007182
      2.31781      3.29699      0.62763        -0.030325      0.019172     -0.004191
      3.24791      6.35112      5.65558         0.010443      0.006664     -0.002932
      1.42058      8.60711      3.24194        -0.008062     -0.007735      0.002958
      2.85617      1.63734      8.41882         0.010225     -0.003782      0.002930
      3.60284      1.51313      2.98254         0.184877      0.049841      0.053815
      5.16552      5.65020      0.96920         0.011913     -0.001145     -0.013733
      0.65305     -0.68798      4.82003        -0.005443     -0.001471     -0.003075
      3.90310      7.01216      3.45683         0.009192     -0.003774      0.009201
      0.35640     -0.61682      8.01375        -0.008542     -0.006835      0.020862
      1.39659      2.53399      4.35160        -0.043877      0.007494      0.009403
      4.68721      3.60859      2.68098         0.069924     -0.020825      0.006143
      2.14360      5.67675      0.80578        -0.009709     -0.010193     -0.003920
      3.95334     -0.49355      8.12571         0.009434      0.010060     -0.003176
      3.88251     -1.80144      5.20340         0.007614     -0.005209     -0.006230
      4.12369      2.81385      4.88836         0.120073     -0.030144     -0.084264
      0.43040      4.70743      4.78535        -0.018317     -0.030144     -0.001298
      0.41411      7.41771      5.07898        -0.004673      0.001983      0.000660
      1.65178      0.51957      1.16156        -0.012960     -0.002548     -0.006420
      1.47644      8.38625      0.54607        -0.000560     -0.002144     -0.001294
      2.92730     -3.57234      8.88487         0.005256      0.003315      0.001316
      4.86858      5.50057      9.00635         0.000458      0.002497      0.001608
      0.42198     -3.89248      7.63579        -0.005483      0.002823     -0.003260
      3.96403      9.55983      1.62817         0.012694     -0.002469     -0.002684
      5.46801      5.99880      4.99415        -0.001455      0.002184      0.005472
     -1.31463     -2.01146      9.20375         0.003504      0.009988      0.005501
      6.14600      7.69219      0.10563        -0.001290     -0.006367     -0.002014
     -0.16225     -1.03010      2.51551         0.001056      0.000336     -0.000803
     -0.03358      1.55718      6.05770        -0.014589      0.015926     -0.024273
      5.82119      1.53472      2.16878         0.074816     -0.006992     -0.015835
     -0.33165      7.07454      2.81512         0.001166      0.003860      0.004656
      5.48259     -2.80316      6.63892        -0.004361      0.002250     -0.006931
      4.92387      1.47647      7.24854         0.000491      0.000783      0.008961
      5.27577      0.67926      4.40077         0.066917     -0.011159      0.015198
     -0.96720      3.78648      6.45372         0.008481     -0.018586     -0.030056
      0.53917      4.25767      1.87207        -0.002491      0.002397     -0.018261
      0.57864      1.94608      2.38802         0.046653     -0.010023     -0.004808
      4.70211      3.42588      0.52589        -0.014504     -0.001903      0.013625
      2.34554     -2.85642      6.82455        -0.004610      0.008198     -0.001319
      3.69820      7.41059      1.26696        -0.003118     -0.004180      0.001228
      0.52274      1.94865      8.14762         0.006818     -0.000654      0.002307
      6.29276      5.06666      3.11952        -0.011042      0.016832     -0.001860
      6.24333     -0.37427      6.23950        -0.004504     -0.007477      0.005184
      0.12117      3.08991      5.34813         0.103994      0.024636      0.073578
      5.05023      2.18957      3.61276        -0.839296     -0.077807     -0.049925
      4.47415      7.40666      5.02053        -0.012310     -0.003904      0.002685
      1.06497      4.43272      0.23923         0.013738     -0.000330     -0.001467
      4.45273      0.99858      8.78325        -0.009410      0.001657     -0.007418
      0.34509     -2.03954      3.85763         0.012912     -0.010496     -0.001017
      2.74917      0.65076      5.60856         0.014339      0.013338     -0.016088
      3.90718      4.05694      7.11138        -0.002590     -0.007465     -0.009077
      2.59670      4.77835      3.53048         0.011470     -0.014420      0.000077
 -----------------------------------------------------------------------------------
    total drift:                               -0.007653      0.043490     -0.013536
```

## Frequencies at the wave vectors that the supercell holds, in THz

Further known sources of error: the PAW files or their frozen cores; the phonons' missing dipole–dipole term.
